# Tests for magnetic moments: Yb4Pb3Se3N12

The nominal charges in Yb4Pb3Se3N12 are Yb +3, Pb +4, Se +4 and N -3.

Our DFT code, spin-polarised r²SCAN+U with U in eV of Yb 4.36 (matched to HSE06), polymorph F1 (state F1-1), seeded moments: nominal charges (some lines and columns)
Crystal: 44 atoms, lattice volume = 942.911 Å³
Starting moments: Σ|m| = 8.12 μB on 12 of 44 sites
SCF iter   1: dr2=1.88e2  M=8.000 μB ∫|m|=8.611 μB
SCF iter   2: dr2=9.27e1  M=8.000 μB ∫|m|=8.313 μB
SCF iter  33: F=-224098.385344 eV  dr2=7.78e-3  M=7.505 μB ∫|m|=7.864 μB
SCF iter  65: F=-224098.386319 eV  dr2=4.08e-6  M=7.504 μB ∫|m|=7.862 μB
SCF converged after 65 iterations
Magnetization: 7.5039 μB (249.7519 up, 242.2481 down)
Absolute magnetization: 7.8637 μB (∫|ρ↑−ρ↓|, with the PAW one-centre terms)
E sigma→0 (E₀):  -224098.378936 eV

Our DFT code, spin-polarised r²SCAN+U with U in eV of Yb 4.36 (matched to HSE06), polymorph F1 (state F1-1), seeded moments: last state (some lines and columns)
Crystal: 44 atoms, lattice volume = 942.911 Å³
Starting moments: Σ|m| = 6.93 μB on 8 of 44 sites
SCF iter   1: dr2=1.86e2  M=8.000 μB ∫|m|=8.577 μB
SCF iter   2: dr2=3.48e1  M=7.956 μB ∫|m|=8.285 μB
SCF iter  15: F=-224098.822403 eV  dr2=5.06e-1  M=7.503 μB ∫|m|=7.998 μB
SCF iter  29: F=-224099.258860 eV  dr2=5.50e-6  M=7.500 μB ∫|m|=8.201 μB
SCF converged after 29 iterations
Magnetization: 7.5004 μB (249.7502 up, 242.2498 down)
Absolute magnetization: 8.2040 μB (∫|ρ↑−ρ↓|, with the PAW one-centre terms)
E sigma→0 (E₀):  -224099.257072 eV

Our DFT code, spin-polarised r²SCAN+U with U in eV of Yb 4.36 (matched to HSE06), polymorph S26, seeded moments: nominal charges (some lines and columns)
Crystal: 22 atoms, lattice volume = 476.143 Å³
Starting moments: Σ|m| = 4.03 μB on 5 of 22 sites
SCF iter   1: dr2=9.28e1  M=4.000 μB ∫|m|=4.222 μB
SCF iter   2: dr2=1.79e1  M=4.000 μB ∫|m|=4.116 μB
SCF iter  20: F=-112050.285757 eV  dr2=7.76e-4  M=3.862 μB ∫|m|=3.979 μB
SCF iter  38: F=-112050.289332 eV  dr2=3.13e-6  M=3.878 μB ∫|m|=3.979 μB
SCF converged after 38 iterations
Magnetization: 3.8776 μB (124.9388 up, 121.0612 down)
Absolute magnetization: 3.9784 μB (∫|ρ↑−ρ↓|, with the PAW one-centre terms)
E sigma→0 (E₀):  -112050.286594 eV

Our DFT code, spin-polarised r²SCAN+U with U in eV of Yb 4.36 (matched to HSE06), polymorph S26, seeded moments: last state (some lines and columns)
Crystal: 22 atoms, lattice volume = 476.143 Å³
Starting moments: Σ|m| = 3.66 μB on 4 of 22 sites
SCF iter   1: dr2=9.24e1  M=4.000 μB ∫|m|=4.196 μB
SCF iter   2: dr2=1.80e1  M=4.000 μB ∫|m|=4.129 μB
SCF iter  13: F=-112050.219178 eV  dr2=8.42e-2  M=3.947 μB ∫|m|=4.015 μB
SCF iter  25: F=-112050.289480 eV  dr2=2.71e-6  M=3.878 μB ∫|m|=3.979 μB
SCF converged after 25 iterations
Magnetization: 3.8776 μB (124.9388 up, 121.0612 down)
Absolute magnetization: 3.9785 μB (∫|ρ↑−ρ↓|, with the PAW one-centre terms)
E sigma→0 (E₀):  -112050.286743 eV

Our DFT code, spin-polarised r²SCAN+U with U in eV of Yb 4.24 (matched to HSE06), polymorph S34, seeded moments: free atoms (some lines and columns)
Crystal: 22 atoms, lattice volume = 487.698 Å³
Starting moments: Σ|m| = 4.2 μB on 5 of 22 sites
SCF iter   1: F=-111948.864325 eV  dr2=1.19e2  M=4.000 μB ∫|m|=4.338 μB
SCF iter   2: F=-111765.506415 eV  dr2=2.50e2  M=4.000 μB ∫|m|=4.160 μB
SCF iter  19: F=-111972.526723 eV  dr2=7.63e1  M=1.646 μB ∫|m|=1.984 μB
SCF iter  36: F=-112050.714185 eV  dr2=3.78e-6  M=3.922 μB ∫|m|=4.037 μB
SCF converged after 36 iterations
Magnetization: 3.9220 μB (124.9610 up, 121.0390 down)
Absolute magnetization: 4.0378 μB (∫|ρ↑−ρ↓|, with the PAW one-centre terms)
E sigma→0 (E₀):  -112050.712071 eV

Our DFT code, spin-polarised r²SCAN+U with U in eV of Yb 4.24 (matched to HSE06), polymorph S34, seeded moments: nominal charges (some lines and columns)
Crystal: 22 atoms, lattice volume = 487.698 Å³
Starting moments: Σ|m| = 4 μB on 5 of 22 sites
SCF iter   1: dr2=9.31e1  M=4.000 μB ∫|m|=4.220 μB
SCF iter   2: dr2=1.76e1  M=4.000 μB ∫|m|=4.106 μB
SCF iter  19: F=-112050.259854 eV  dr2=1.03e-1  M=3.989 μB ∫|m|=4.047 μB
SCF iter  36: F=-112050.362517 eV  dr2=1.04e-6  M=3.896 μB ∫|m|=3.970 μB
SCF converged after 36 iterations
Magnetization: 3.8958 μB (124.9479 up, 121.0521 down)
Absolute magnetization: 3.9693 μB (∫|ρ↑−ρ↓|, with the PAW one-centre terms)
E sigma→0 (E₀):  -112050.360012 eV

Our DFT code, spin-polarised r²SCAN+U with U in eV of Yb 4.24 (matched to HSE06), polymorph S34, seeded moments: last state (some lines and columns)
Crystal: 22 atoms, lattice volume = 487.698 Å³
Starting moments: Σ|m| = 3.72 μB on 4 of 22 sites
SCF iter   1: dr2=9.28e1  M=4.000 μB ∫|m|=4.233 μB
SCF iter   2: dr2=1.77e1  M=4.000 μB ∫|m|=4.175 μB
SCF iter  11: F=-112050.618728 eV  dr2=1.05e-1  M=3.826 μB ∫|m|=3.997 μB
SCF iter  20: F=-112050.704520 eV  dr2=2.50e-6  M=3.921 μB ∫|m|=4.030 μB
SCF converged after 20 iterations
Magnetization: 3.9214 μB (124.9607 up, 121.0393 down)
Absolute magnetization: 4.0308 μB (∫|ρ↑−ρ↓|, with the PAW one-centre terms)
E sigma→0 (E₀):  -112050.702453 eV

Our DFT code, spin-polarised r²SCAN+U with U in eV of Yb 5.48, polymorph S40, seeded moments: free atoms (some lines and columns)
Crystal: 22 atoms, lattice volume = 499.534 Å³
Starting moments: Σ|m| = 4.23 μB on 5 of 22 sites
SCF iter   1: F=-111823.678920 eV  dr2=2.32e2  M=4.000 μB ∫|m|=4.280 μB
SCF iter   2: F=-111816.703072 eV  dr2=2.00e2  M=4.000 μB ∫|m|=4.181 μB
SCF iter  16: F=-112018.304029 eV  dr2=3.18e1  M=0.121 μB ∫|m|=2.481 μB
SCF iter  31: F=-112050.520350 eV  dr2=3.87e-8  M=-1.999 μB ∫|m|=4.104 μB
SCF converged after 31 iterations
Magnetization: -1.9991 μB (122.0004 up, 123.9996 down)
Absolute magnetization: 4.1048 μB (∫|ρ↑−ρ↓|, with the PAW one-centre terms)
E sigma→0 (E₀):  -112050.520300 eV

Our DFT code, spin-polarised r²SCAN+U with U in eV of Yb 5.48, polymorph S40, seeded moments: nominal charges (some lines and columns)
Crystal: 22 atoms, lattice volume = 499.534 Å³
Starting moments: Σ|m| = 4.03 μB on 5 of 22 sites
SCF iter   1: dr2=9.13e1  M=4.000 μB ∫|m|=4.191 μB
SCF iter   2: dr2=1.78e1  M=4.000 μB ∫|m|=4.137 μB
SCF iter  19: F=-112050.110835 eV  dr2=3.61e-2  M=3.999 μB ∫|m|=4.071 μB
SCF iter  36: F=-112050.135946 eV  dr2=5.08e-6  M=3.983 μB ∫|m|=4.055 μB
SCF converged after 36 iterations
Magnetization: 3.9827 μB (124.9914 up, 121.0086 down)
Absolute magnetization: 4.0546 μB (∫|ρ↑−ρ↓|, with the PAW one-centre terms)
E sigma→0 (E₀):  -112050.135266 eV

Our DFT code, spin-polarised r²SCAN+U with U in eV of Yb 5.48, polymorph S40, seeded moments: last state (some lines and columns)
Crystal: 22 atoms, lattice volume = 499.534 Å³
Starting moments: Σ|m| = 3.72 μB on 4 of 22 sites
SCF iter   1: dr2=9.10e1  M=4.000 μB ∫|m|=4.194 μB
SCF iter   2: dr2=1.80e1  M=4.000 μB ∫|m|=4.208 μB
SCF iter  10: F=-112050.495304 eV  dr2=4.08e-2  M=4.000 μB ∫|m|=4.114 μB
SCF iter  18: F=-112050.518851 eV  dr2=7.02e-6  M=3.999 μB ∫|m|=4.116 μB
SCF converged after 18 iterations
Magnetization: 3.9987 μB (124.9993 up, 121.0007 down)
Absolute magnetization: 4.1165 μB (∫|ρ↑−ρ↓|, with the PAW one-centre terms)
E sigma→0 (E₀):  -112050.518777 eV

Our DFT code, spin-polarised r²SCAN+U with U in eV of Yb 5.63, polymorph S17, seeded moments: nominal charges (some lines and columns)
Crystal: 22 atoms, lattice volume = 476.149 Å³
Starting moments: Σ|m| = 4.04 μB on 5 of 22 sites
SCF iter   1: dr2=9.08e1  M=4.000 μB ∫|m|=4.192 μB
SCF iter   2: dr2=1.82e1  M=4.000 μB ∫|m|=4.144 μB
SCF iter  12: F=-112050.085206 eV  dr2=6.10e-3  M=4.000 μB ∫|m|=4.075 μB
SCF iter  22: F=-112050.092080 eV  dr2=4.79e-6  M=4.000 μB ∫|m|=4.073 μB
SCF converged after 22 iterations
Magnetization: 4.0000 μB (125.0000 up, 121.0000 down)
Absolute magnetization: 4.0732 μB (∫|ρ↑−ρ↓|, with the PAW one-centre terms)
E sigma→0 (E₀):  -112050.092080 eV

Our DFT code, spin-polarised r²SCAN+U with U in eV of Yb 5.63, polymorph S17, seeded moments: last state (some lines and columns)
Crystal: 22 atoms, lattice volume = 476.149 Å³
Starting moments: Σ|m| = 3.74 μB on 4 of 22 sites
SCF iter   1: dr2=9.05e1  M=4.000 μB ∫|m|=4.191 μB
SCF iter   2: dr2=1.84e1  M=4.000 μB ∫|m|=4.214 μB
SCF iter  10: F=-112050.472428 eV  dr2=2.07e-2  M=4.000 μB ∫|m|=4.119 μB
SCF iter  18: F=-112050.488628 eV  dr2=4.68e-6  M=4.000 μB ∫|m|=4.120 μB
SCF converged after 18 iterations
Magnetization: 4.0000 μB (125.0000 up, 121.0000 down)
Absolute magnetization: 4.1212 μB (∫|ρ↑−ρ↓|, with the PAW one-centre terms)
E sigma→0 (E₀):  -112050.488628 eV

Our DFT code, spin-polarised r²SCAN+U with U in eV of Yb 4.08 (matched to HSE06), polymorph S21, seeded moments: free atoms (some lines and columns)
Crystal: 44 atoms, lattice volume = 962.591 Å³
Starting moments: Σ|m| = 8.43 μB on 10 of 44 sites
SCF iter   1: F=-223829.377613 eV  dr2=2.96e2  M=10.410 μB ∫|m|=10.691 μB
SCF iter   2: F=-223515.071697 eV  dr2=5.03e2  M=7.997 μB ∫|m|=8.281 μB
SCF iter  18: F=-224096.195534 eV  dr2=3.19e0  M=6.000 μB ∫|m|=8.279 μB
SCF iter  34: F=-224099.399654 eV  dr2=9.76e-8  M=-5.991 μB ∫|m|=8.145 μB
SCF converged after 34 iterations
Magnetization: -5.9911 μB (243.0045 up, 248.9955 down)
Absolute magnetization: 8.1480 μB (∫|ρ↑−ρ↓|, with the PAW one-centre terms)
E sigma→0 (E₀):  -224099.399229 eV

Our DFT code, spin-polarised r²SCAN+U with U in eV of Yb 4.08 (matched to HSE06), polymorph S21, seeded moments: nominal charges (some lines and columns)
Crystal: 44 atoms, lattice volume = 962.591 Å³
Starting moments: Σ|m| = 8.03 μB on 10 of 44 sites
SCF iter   1: dr2=1.98e2  M=8.536 μB ∫|m|=9.169 μB
SCF iter   2: dr2=1.06e2  M=8.000 μB ∫|m|=8.357 μB
SCF iter  23: F=-224098.592936 eV  dr2=6.60e-3  M=7.986 μB ∫|m|=8.110 μB
SCF iter  44: F=-224098.598893 eV  dr2=5.63e-6  M=7.985 μB ∫|m|=8.111 μB
SCF converged after 44 iterations
Magnetization: 7.9855 μB (249.9927 up, 242.0073 down)
Absolute magnetization: 8.1103 μB (∫|ρ↑−ρ↓|, with the PAW one-centre terms)
E sigma→0 (E₀):  -224098.596505 eV

Our DFT code, spin-polarised r²SCAN+U with U in eV of Yb 4.08 (matched to HSE06), polymorph S21, seeded moments: last state (some lines and columns)
Crystal: 44 atoms, lattice volume = 962.591 Å³
Starting moments: Σ|m| = 7.49 μB on 8 of 44 sites
SCF iter   1: dr2=1.95e2  M=8.467 μB ∫|m|=9.054 μB
SCF iter   2: dr2=1.07e2  M=8.000 μB ∫|m|=8.634 μB
SCF iter  16: F=-224095.878194 eV  dr2=2.79e0  M=8.000 μB ∫|m|=8.188 μB
SCF iter  30: F=-224099.393372 eV  dr2=3.59e-5  M=7.990 μB ∫|m|=8.204 μB
SCF converged after 30 iterations
Magnetization: 7.9895 μB (249.9948 up, 242.0052 down)
Absolute magnetization: 8.2054 μB (∫|ρ↑−ρ↓|, with the PAW one-centre terms)
E sigma→0 (E₀):  -224099.392880 eV

Our DFT code, spin-polarised r²SCAN+U with U in eV of Yb 4.37 (matched to HSE06), polymorph S25, seeded moments: nominal charges (some lines and columns)
Crystal: 22 atoms, lattice volume = 483.970 Å³
Starting moments: Σ|m| = 4.02 μB on 5 of 22 sites
SCF iter   1: dr2=9.30e1  M=4.000 μB ∫|m|=4.217 μB
SCF iter   2: dr2=1.79e1  M=4.000 μB ∫|m|=4.115 μB
SCF iter  17: F=-112050.298802 eV  dr2=2.49e-3  M=3.888 μB ∫|m|=3.978 μB
SCF iter  32: F=-112050.303115 eV  dr2=3.70e-6  M=3.875 μB ∫|m|=3.978 μB
SCF converged after 32 iterations
Magnetization: 3.8749 μB (124.9374 up, 121.0626 down)
Absolute magnetization: 3.9770 μB (∫|ρ↑−ρ↓|, with the PAW one-centre terms)
E sigma→0 (E₀):  -112050.300357 eV

Our DFT code, spin-polarised r²SCAN+U with U in eV of Yb 4.37 (matched to HSE06), polymorph S25, seeded moments: last state (some lines and columns)
Crystal: 22 atoms, lattice volume = 483.970 Å³
Starting moments: Σ|m| = 3.66 μB on 4 of 22 sites
SCF iter   1: dr2=9.26e1  M=4.000 μB ∫|m|=4.193 μB
SCF iter   2: dr2=1.80e1  M=4.000 μB ∫|m|=4.129 μB
SCF iter  13: F=-112050.202588 eV  dr2=1.17e-1  M=3.955 μB ∫|m|=4.022 μB
SCF iter  24: F=-112050.303205 eV  dr2=3.88e-6  M=3.875 μB ∫|m|=3.978 μB
SCF converged after 24 iterations
Magnetization: 3.8749 μB (124.9374 up, 121.0626 down)
Absolute magnetization: 3.9770 μB (∫|ρ↑−ρ↓|, with the PAW one-centre terms)
E sigma→0 (E₀):  -112050.300448 eV
